# A search for the voltage window for S6: Tl4Bi3Sb13

Its self-consistent runs, the preliminary ones and those for corrections included. Energies and band edges depend on the cutoff and k-points, and different programs and functionals share no zero
| Program | Functional | Cutoff (eV) | Cell | Å³/atom | k-points | Energy (eV) | Pressure (GPa) | Largest force (eV/Å) |
| --- | --- | --- | --- | --- | --- | --- | --- | --- |
| VASP | r2scan+rvv10 (spin) | 500 | Sb1Bi1 | 33.947 | 13 | −83.26436 |  | 0.1441 |
| VASP | r2scan+rvv10 | 600 | Sb1Bi1 | 33.571 | 13 | −83.28290 | 0.007 | 0.0181 |
| VASP | r2scan+rvv10 | 600 | Sb1Bi1 | 33.571 | 44 | −83.22922 | 0.111 | 0.2502 |
| VASP | r2scan+rvv10 | 600 | Sb1Bi1 | 33.233 | 44 | −83.23636 | −0.015 | 0.0023 |
| VASP | r2scan+rvv10 (spin) | 500 | Tl6Sb2 | 32.352 | 9 | −366.47746 |  | 0.0326 |
| VASP | r2scan+rvv10 | 600 | Tl6Sb2 | 30.336 | 9 | −366.65388 | 0.043 | 0.0132 |
| VASP | r2scan+rvv10 | 600 | Tl6Sb2 | 30.336 | 40 | −366.58746 | 0.023 | 0.0115 |
| VASP | r2scan+rvv10 (spin) | 500 | Li12Sb6 | 19.940 | 6 | −212.69031 |  | 0.4125 |
| VASP | r2scan+rvv10 | 600 | Li12Sb6 | 19.325 | 6 | −212.97736 | −0.003 | 0.0320 |
| VASP | r2scan+rvv10 | 600 | Li12Sb6 | 19.325 | 12 | −212.57854 | 0.075 | 0.0191 |
| VASP | r2scan+rvv10 | 600 | Li12Sb6 | 19.325 | 20 | −212.50374 | 0.117 | 0.0393 |
| VASP | r2scan+rvv10 | 600 | Li12Sb6 | 19.405 | 20 | −212.52994 | 0.021 | 0.0221 |
| VASP | r2scan+rvv10 (spin) | 500 | Sb11Bi1 | 31.934 | 8 | −336.37025 |  | 0.1683 |
| VASP | r2scan+rvv10 | 600 | Sb11Bi1 | 31.731 | 8 | −336.43074 | −0.032 | 0.0212 |
| VASP | r2scan+rvv10 | 600 | Sb11Bi1 | 31.731 | 24 | −336.41964 | −0.127 | 0.1569 |
| VASP | r2scan+rvv10 | 600 | Sb11Bi1 | 31.731 | 46 | −336.48697 | −0.157 | 0.1338 |
| VASP | r2scan+rvv10 | 600 | Sb11Bi1 | 31.342 | 46 | −336.51599 | −0.066 | 0.0127 |
| VASP | r2scan+rvv10 (spin) | 500 | Bi6Sb4 | 34.789 | 8 | −448.69453 |  | 0.1855 |
| VASP | r2scan+rvv10 | 600 | Bi6Sb4 | 33.367 | 8 | −448.97139 | 0.031 | 0.0186 |
| VASP | r2scan+rvv10 | 600 | Bi6Sb4 | 33.380 | 8 | −448.97145 | 0.038 | 0.0106 |
| VASP | r2scan+rvv10 | 600 | Bi6Sb4 | 33.380 | 24 | −448.43006 | 0.116 | 0.2086 |
| VASP | r2scan+rvv10 | 600 | Bi6Sb4 | 33.717 | 24 | −448.57263 | 0.048 | 0.0190 |
| VASP | r2scan+rvv10 (spin) | 500 | Sb2Tl4 | 32.585 | 9 | −261.19098 |  | 0.1098 |
| VASP | r2scan+rvv10 | 600 | Sb2Tl4 | 31.508 | 9 | −261.26289 | 0.011 | 0.0140 |
| VASP | r2scan+rvv10 | 600 | Sb2Tl4 | 31.862 | 15 | −261.24005 | −0.010 | 0.0012 |
| VASP | r2scan+rvv10 | 600 | Sb2Tl4 | 31.525 | 9 | −261.26275 | 0.066 | 0.0154 |
| VASP | r2scan+rvv10 | 600 | Sb2Tl4 | 31.824 | 15 | −261.23956 | 0.000 | 0.0151 |
| VASP | r2scan+rvv10 | 600 | Sb2Tl4 | 31.528 | 9 | −261.26301 | −0.006 | 0.0058 |
| VASP | r2scan+rvv10 | 600 | Sb2Tl4 | 31.625 | 69 | −261.26503 | −0.006 | 0.0086 |
| VASP | r2scan+rvv10 | 600 | Sb2Tl4 | 31.625 | 69 | −261.26504 | 0.006 | 0.0082 |
| VASP | r2scan+rvv10 (spin) | 500 | Bi8Sb4 | 35.161 | 7 | −564.42880 |  | 0.1043 |
| VASP | r2scan+rvv10 | 600 | Bi8Sb4 | 33.910 | 7 | −564.65318 | −0.038 | 0.0221 |
| VASP | r2scan+rvv10 | 600 | Bi8Sb4 | 33.870 | 7 | −564.65317 | −0.005 | 0.0098 |
| VASP | r2scan+rvv10 | 600 | Bi8Sb4 | 33.870 | 22 | −564.18102 | 0.103 | 0.1624 |
| VASP | r2scan+rvv10 | 600 | Bi8Sb4 | 34.200 | 22 | −564.31997 | −0.031 | 0.0161 |
| VASP | r2scan+rvv10 (spin) | 500 | Tl12Bi3Sb1 | 31.162 | 6 | −830.12433 |  | 0.1860 |
| VASP | r2scan+rvv10 | 600 | Tl12Bi3Sb1 | 29.971 | 6 | −830.85238 | −0.009 | 0.0197 |
| VASP | r2scan+rvv10 | 600 | Tl12Bi3Sb1 | 29.971 | 20 | −830.41994 | 0.160 | 0.0234 |
| VASP | r2scan+rvv10 (spin) | 500 | Tl9Bi2Sb1 | 31.111 | 6 | −614.73588 |  | 0.1632 |
| VASP | r2scan+rvv10 | 600 | Tl9Bi2Sb1 | 30.003 | 6 | −615.00849 | −0.008 | 0.0035 |
| VASP | r2scan+rvv10 | 600 | Tl9Bi2Sb1 | 30.003 | 24 | −614.74228 | 0.035 | 0.0141 |
| VASP | r2scan+rvv10 (spin) | 500 | Tl6Bi1Sb1 | 30.788 | 6 | −398.74693 |  | 0.0325 |
| VASP | r2scan+rvv10 | 600 | Tl6Bi1Sb1 | 29.741 | 9 | −399.11216 | 0.065 | 0.0045 |
| VASP | r2scan+rvv10 | 600 | Tl6Bi1Sb1 | 29.741 | 30 | −398.94288 | 0.163 | 0.0418 |
